# Local structure and the atoms' vibrations: MnAg2B12O21, polymorph S11

The nominal charges in MnAg2B12O21 are Mn +2, Ag +2, B +3 and O -2.

Local structure and the atoms' vibrations of polymorph S11: near contacts, from the learned potential's harmonic phonons
| Pair | Contacts in the primitive cell | Mean length (Å) | Static variance (Å²) | Thermal σ² at 20 K (Å²) | At 300 K | Range of lengths (Å) | Range of σ² at 300 K |
| --- | --- | --- | --- | --- | --- | --- | --- |
| B–O | 38 | 1.389 | 0.0020 | 0.0022 | 0.0023 | 1.338 to 1.516 | 0.0020 to 0.0036 |
| Mn–O | 6 | 1.886 | 0.0041 | 0.0023 | 0.0030 | 1.811 to 1.995 | 0.0023 to 0.0041 |
| Ag–O | 8 | 2.363 | 0.0187 | 0.0039 | 0.0112 | 2.153 to 2.511 | 0.0044 to 0.0211 |

The atoms' vibrations in S11, where β is the reduced partition function ratio for a nominal isotope one unit heavier than the element's mean mass
| Element | Kinetic energy at 300 K (meV) | Mean force constant (N/m) | 1000 ln β per mass unit at 300 K | At 600 K |
| --- | --- | --- | --- | --- |
| B | 89.99 | 639 | 167.74 | 53.68 |
| O | 65.39 | 453 | 60.56 | 18.42 |
| Mn | 49.83 | 540 | 7.64 | 2.07 |
| Ag | 39.74 | 86 | 0.34 | 0.09 |

Limits and warnings
The motion is harmonic, so the peaks are symmetric. These values have no error bar of their own. In a shaken cell the potential's harmonic forces are 1.04 times r²SCAN+rVV10's (with parallel spins, and U = 1.60 eV on Mn, from the calculation of U), and σ² goes as the inverse square root of that ratio when cold and as its inverse when hot.
The potential has no spins, so magnetic order, its heat capacity and its coupling to the lattice are left out.
For Ag in S11 62% of the rms force isn't harmonic at 600 K, so that element's motion is rough from there.
No separate long-range electric term is added to the phonons, so the splitting of longitudinal from transverse optical modes is missing at Γ and rough near it.
Neutrons are strongly absorbed by natural B, and that absorption is left out.

Wall time and hardware
The phonons, the pair distributions and the neutron spectra together, in the learned potential, for S11 (36 atoms in the cell): 76 s on one H100 and 20 CPU cores, both shared with up to five other calculations.
